# The removal of one atom for F1: Li4Fe2SnBr14

Its self-consistent runs, the preliminary ones and those for corrections included. Energies and band edges depend on the cutoff and k-points, and different programs and functionals share no zero
| Program | Functional | Cutoff (eV) | Cell | Å³/atom | k-points | Energy (eV) | Pressure (GPa) | Largest force (eV/Å) |
| --- | --- | --- | --- | --- | --- | --- | --- | --- |
| VASP | r2scan+rvv10 (spin) | 600 | Li3Fe2Sn1Br14 | 26.883 | 7 | −268.85068 | −0.112 | 1.0194 |
| VASP | r2scan+rvv10 (spin) | 600 | Li3Fe2Sn1Br14 | 26.883 | 7 | −268.85068 | −0.113 | 1.0207 |
| VASP | r2scan+rvv10 (spin) | 600 | Li3Fe2Sn1Br14 | 26.697 | 7 | −269.02289 | −0.002 | 0.0215 |
| VASP | r2scan+rvv10 (spin) | 600 | Li3Fe2Sn1Br14 | 26.989 | 7 | −268.62797 | 0.010 | 1.0594 |
| VASP | r2scan+rvv10 (spin) | 600 | Li3Fe2Sn1Br14 | 26.989 | 7 | −268.62798 | −0.010 | 1.0599 |
| VASP | r2scan+rvv10 (spin) | 600 | Li3Fe2Sn1Br14 | 27.156 | 7 | −268.84839 | −0.008 | 0.0223 |
| VASP | r2scan+rvv10 (spin) | 600 | Li3Fe2Sn1Br14 | 26.753 | 7 | −269.02355 | −0.026 | 0.0202 |
| VASP | r2scan+rvv10 (spin) | 600 | Li3Fe2Sn1Br14 | 26.870 | 7 | −269.02630 | 0.012 | 0.0298 |
| VASP | r2scan+rvv10 (spin) | 600 | Li3Fe2Sn1Br14 | 26.789 | 7 | −269.02448 | −0.012 | 0.0258 |
| VASP | r2scan+rvv10 (spin) | 600 | Li3Fe2Sn1Br14 | 27.082 | 7 | −269.03109 | 0.028 | 0.0161 |
| VASP | r2scan+rvv10 (spin) | 600 | Li3Fe2Sn1Br14 | 27.082 | 13 | −269.03232 | 0.054 | 0.0179 |
| VASP | r2scan+rvv10 (spin) | 600 | Li4Fe2Sn1Br14 | 25.680 | 7 | −277.30768 | 0.011 | 0.0165 |
| VASP | r2scan+rvv10 (spin) | 600 | Li4Fe2Sn1Br14 | 25.680 | 13 | −277.31037 | 0.037 | 0.0166 |
| VASP | r2scan+rvv10 (spin) | 600 | Li4Fe2Sn1Br14 | 25.719 | 7 | −277.30759 | −0.010 | 0.0209 |
| VASP | r2scan+rvv10 (spin) | 600 | Li4Fe2Sn1Br14 | 25.719 | 13 | −277.30999 | 0.012 | 0.0212 |
| VASP | r2scan+rvv10 (spin) | 600 | Li3Fe2Sn1Br14 | 27.082 | 13 | −269.03233 | 0.029 | 0.0183 |
